# A search for the whole electrode reaction for S1: ZnSb12O19

Its self-consistent runs, the preliminary ones and those for corrections included. Energies and band edges depend on the program, functional, cutoff and k-points. VASP's pressures are less well converged than its energies
| Program | Functional | Cutoff (eV) | Cell | Å³/atom | k-points | Energy (eV) | Pressure (GPa) | Largest force (eV/Å) |
| --- | --- | --- | --- | --- | --- | --- | --- | --- |
| VASP | r2scan+rvv10 (spin) | 500 | Sb8O12 | 16.799 | 8 | −300.57748 |  | 0.0782 |
| VASP | r2scan+rvv10 | 600 | Sb8O12 | 16.340 | 6 | −300.61836 | 0.065 | 0.0147 |
| VASP | r2scan+rvv10 | 600 | Sb8O12 | 16.340 | 18 | −300.62716 | 0.037 | 0.0147 |
| VASP | r2scan+rvv10 (spin) | 500 | Zn4Sb8O16 | 15.572 | 6 | −371.18231 |  | 0.1352 |
| VASP | r2scan+rvv10 | 600 | Zn4Sb8O16 | 15.247 | 5 | −371.21574 | −0.005 | 0.0056 |
| VASP | r2scan+rvv10 | 600 | Zn4Sb8O16 | 15.247 | 12 | −371.22190 | 0.154 | 0.0061 |
| VASP | r2scan+rvv10 (spin) | 500 | Sb8O12 | 18.829 | 3 | −300.31482 |  | 0.0093 |
| VASP | r2scan+rvv10 | 600 | Sb8O12 | 17.194 | 3 | −300.48117 | −0.010 | 0.0025 |
| VASP | r2scan+rvv10 | 600 | Sb8O12 | 17.194 | 8 | −300.53148 | −0.084 | 0.0152 |
| VASP | r2scan+rvv10 (spin) | 500 | Na2O1 | 13.767 | 10 | −16.54426 |  | 0.0000 |
| VASP | r2scan+rvv10 | 600 | Na2O1 | 13.576 | 8 | −16.54384 | −0.017 | 0.0000 |
| VASP | r2scan+rvv10 | 600 | Na2O1 | 13.576 | 29 | −16.54560 | 0.182 | 0.0000 |
| VASP | r2scan+rvv10 (spin) | 500 | Na6Sb2 | 29.037 | 8 | −74.83797 |  | 0.0082 |
| VASP | r2scan+rvv10 | 600 | Na6Sb2 | 28.621 | 8 | −74.84771 | −0.000 | 0.0019 |
| VASP | r2scan+rvv10 | 600 | Na6Sb2 | 28.621 | 21 | −74.87871 | 0.057 | 0.0012 |
| VASP | r2scan+rvv10 (spin) | 500 | Na6Zn32 | 16.679 | 4 | −293.80004 |  | 0.0463 |
| VASP | r2scan+rvv10 | 600 | Na6Zn32 | 16.345 | 6 | −294.88153 | −0.014 | 0.0014 |
| VASP | r2scan+rvv10 (spin) | 500 | Na6Zn32 | 16.345 | 9 | −294.98387 |  | 0.0646 |
| VASP | r2scan+rvv10 | 500 | Na6Zn32 | 16.345 | 9 | −294.98390 |  | 0.0647 |
| VASP | r2scan+rvv10 | 600 | Na6Zn32 | 16.345 | 16 | −294.76960 | 0.339 | 0.0463 |
| VASP | r2scan+rvv10 | 600 | Na6Zn32 | 16.462 | 16 | −294.84025 | −0.055 | 0.0040 |
